# Inelastic neutron scattering: NaCr3Cl8O, polymorph S54

The nominal charges in NaCr3Cl8O are Na +1, Cr +3, Cl -1 and O -2.

Inelastic neutron scattering of polymorph S54: peaks of a powder's coherent one-phonon spectrum at 20 K, from the learned potential's phonons, averaged over Q from 2 to 10 1/Å
A peak is a bin, 1.07 meV wide, that stands over three combined standard errors above the dip between it and any higher one. The search starts after the first bin that lies wholly above 0.1 THz, and at most the ten highest are listed.
| Energy (meV) | THz | S (fm² per meV and atom) | Standard error of S over ten batches of directions |
| --- | --- | --- | --- |
| 6.9 | 1.68 | 0.3203 | ±0.0082 |
| 14.4 | 3.48 | 0.2832 | ±0.0036 |
| 18.7 | 4.51 | 0.2525 | ±0.0027 |
| 21.8 | 5.28 | 0.1543 | ±0.0045 |
| 28.2 | 6.83 | 0.1399 | ±0.0026 |
| 30.4 | 7.34 | 0.2033 | ±0.0031 |
| 34.6 | 8.38 | 0.1754 | ±0.0024 |
| 36.8 | 8.89 | 0.0970 | ±0.0009 |
| 42.1 | 10.18 | 0.0446 | ±0.0007 |
| 44.2 | 10.69 | 0.0476 | ±0.0006 |

Limits and warnings
The bars cover the sampling alone. Incoherent scattering, absorption, scattering by several phonons and the modes' widths are left out, as is which Q and E an instrument can reach.
In S54 43% of the rms force at 600 K isn't harmonic, so its values at that temperature and above are rough.
For Na in S54 58% of the rms force isn't harmonic at 300 K, so that element's motion is rough from there.
No separate long-range electric term is added to the phonons, so the splitting of longitudinal from transverse optical modes is missing at Γ and rough near it.
The potential has no spins, and magnetic scattering is left out.

Wall time and hardware
The phonons, the pair distributions and the neutron spectra together, in the learned potential, for S54 (26 atoms in the cell): 10 s on one H100 and 20 CPU cores, both shared with up to five other calculations.
